# Excerpts of the magnetic runs: EuAs3W3O18

The nominal charges in EuAs3W3O18 are Eu +3, As +5, W +6 and O -2.

Starting structure, polymorph S2, from a relaxation in r²SCAN+rVV10 that didn't meet its tolerances
atoms  volume (Å³ an atom)
50     13.142

Our DFT code, linear response in r²SCAN+U, polymorph S2, in a first state, with U in = Eu 4.0 eV, cell repeated 1×1×1
Crystal: 50 atoms, lattice volume = 657.096 Å³
Eu (atom 42 and its equivalents): n₀ = 6.0614, χ₀ = -0.0462 eV⁻¹, χ = -0.0410 eV⁻¹, U = 2.720 eV
Eu (atom 43 and its equivalents): n₀ = 6.0606, χ₀ = -0.0433 eV⁻¹, χ = -0.0389 eV⁻¹, U = 2.577 eV

Our DFT code, linear response in r²SCAN+U, polymorph S2, in the lowest state of an earlier search, with U in = Eu 2.65 eV, cell repeated 1×1×1
Crystal: 50 atoms, lattice volume = 657.096 Å³
Eu (atom 42 and its equivalents): n₀ = 6.0880, χ₀ = -0.0719 eV⁻¹, χ = -0.0570 eV⁻¹, U = 3.618 eV
Eu (atom 43 and its equivalents): n₀ = 6.0861, χ₀ = -0.0663 eV⁻¹, χ = -0.0539 eV⁻¹, U = 3.476 eV

Our DFT code, linear response in r²SCAN+U, polymorph S2, in the lowest state of an earlier search, with U in = Eu 3.55 eV, cell repeated 1×1×1
Crystal: 50 atoms, lattice volume = 657.096 Å³
Eu (atom 42 and its equivalents): n₀ = 6.0693, χ₀ = -0.0533 eV⁻¹, χ = -0.0459 eV⁻¹, U = 3.026 eV
Eu (atom 43 and its equivalents): n₀ = 6.0682, χ₀ = -0.0496 eV⁻¹, χ = -0.0434 eV⁻¹, U = 2.878 eV

Our DFT code, linear response in r²SCAN+U, polymorph S2, in the lowest state of the search below, with U in = Eu 2.95 eV, cell repeated 1×1×1
Crystal: 50 atoms, lattice volume = 657.096 Å³
Eu (atom 42 and its equivalents): n₀ = 6.0814, χ₀ = -0.0650 eV⁻¹, χ = -0.0531 eV⁻¹, U = 3.425 eV
Eu (atom 43 and its equivalents): n₀ = 6.0797, χ₀ = -0.0601 eV⁻¹, χ = -0.0502 eV⁻¹, U = 3.280 eV

U by element, polymorph S2. The U used comes from the state before the last search, as the mean over that element's sites, and the last column is how far it moves when recalculated in that search's lowest state
element  U used (eV)  from             change (eV)
Eu       2.95         linear response  0.4

Occupation-matrix control in r²SCAN+U, polymorph S2, Eu with 6 electrons: 11 of 11 starts converged (its two orbital bases give 11 distinct high-spin fillings), and the lowest 10 are listed
start                                              above lowest (eV an ion)  gap (eV)  moments (μB)
↑ z3 xz2 yz2 z(x2-y2) xyz x(x2-3y2), ↓ none        0.0000                    1.45      Eu +5.89,+5.88
↑ z3 xz2 yz2 z(x2-y2) xyz y(3x2-y2), ↓ none        0.0000                    1.45      Eu +5.89,+5.88
↑ x3 z3 x(y2-z2) y(z2-x2) z(x2-y2) xyz, ↓ none     0.0000                    1.45      Eu +5.89,+5.88
↑ y3 z3 x(y2-z2) y(z2-x2) z(x2-y2) xyz, ↓ none     0.0000                    1.45      Eu +5.89,+5.88
↑ x3 y3 z3 x(y2-z2) z(x2-y2) xyz, ↓ none           0.0000                    1.45      Eu +5.89,+5.88
↑ x3 y3 z3 y(z2-x2) z(x2-y2) xyz, ↓ none           0.0000                    1.45      Eu +5.89,+5.88
↑ z3 yz2 z(x2-y2) xyz x(x2-3y2) y(3x2-y2), ↓ none  0.0000                    1.45      Eu +5.89,+5.88
↑ z3 xz2 z(x2-y2) xyz x(x2-3y2) y(3x2-y2), ↓ none  0.0000                    1.45      Eu +5.89,+5.88
↑ x3 y3 z3 x(y2-z2) y(z2-x2) xyz, ↓ none           0.0217                    1.36      Eu +5.89,+5.87
↑ x3 y3 z3 x(y2-z2) y(z2-x2) z(x2-y2), ↓ none      0.0225                    1.45      Eu +5.87,+5.88

Our DFT code, U-ramping in r²SCAN+U, polymorph S2 (some columns)
ramp step   1: up U = 0.0000 eV  F+E_penalty+E_count = -129604.76798752 eV  (n_scf = 40, accepted)
ramp step   2: up U = 0.2500 eV  F+E_penalty+E_count = -129604.71115192 eV  (n_scf = 18, accepted)
ramp step   3: up U = 0.5000 eV  F+E_penalty+E_count = -129604.65592461 eV  (n_scf = 19, accepted)
ramp step   4: up U = 1.0000 eV  F+E_penalty+E_count = -129604.55023560 eV  (n_scf = 22, accepted)
ramp step   5: up U = 1.5000 eV  F+E_penalty+E_count = -129604.45078850 eV  (n_scf = 24, accepted)
ramp step   6: up U = 2.2500 eV  F+E_penalty+E_count = -129604.31286001 eV  (n_scf = 28, accepted)
ramp step   7: up U = 2.9500 eV  F+E_penalty+E_count = -129604.19545895 eV  (n_scf = 31, accepted)

The routes to the ground state at that U, polymorph S2. Each is named for its start, which the run is free to leave. The fillings tried have the nominal charge's count of electrons, or one within an electron of it. Where none of them beat the state that the search began with, an element's lowest filling is that state's
route                          E (eV)         gap (eV)  moments (μB)
lowest of all                  -129604.19546  1.453     Eu +5.89,+5.88
each element's lowest filling  -129604.19545  1.452     Eu +5.89,+5.88
Our code's search              -129604.19545  1.453     Eu +5.89,+5.88
U-ramping                      -129604.19546  1.453     Eu +5.89,+5.88

Unlike fillings after relaxation of the cell and atoms in r²SCAN+U+D4, polymorph S2. The spin orders are calculated on filling 1
state      atoms  volume (Å³ an atom)  space group  E (eV)         gap (eV)  moments (μB)
filling 1  50     13.233               C2           -129608.47796  1.441     Eu +5.89,+5.88
filling 2  50     13.23                C2           -129608.44229  1.355     Eu +5.89,+5.88

The same in HSE06+D4, polymorph S2
state      E (eV)         gap (eV)  moments (μB)
filling 1  -129424.45337  3.303     Eu +5.88,+5.87
filling 2  -129424.45028  3.294     Eu +5.88,+5.87

The primitive cell to which the supercells and wavevectors below refer, and its spins, polymorph S2
a =  -6.4442  -0.0001  -0.0023  (Å; length 6.444)
b =  -3.2220   6.6961  -0.0014  (Å; length 7.431)
c =   0.0310   0.0005 -15.3334  (Å; length 15.333)
element  fractional position   moment (μB)
Eu       0.6043 0.7907 0.5001  +5.89
Eu       0.0773 0.8442 0.0001  +5.88

Collinear spin orders in r²SCAN+U, polymorph S2, with the occupation matrices held (which in tests changed such energies by up to about a third): the lowest 10 of 10, each against parallel spins in its own supercell (rows of the matrix on the primitive cell)
supercell    spins  above parallel (meV a primitive cell)  gap (eV)
100/010/001  ud     -0.006                                 1.45
100/010/002  uuud   -0.003                                 1.45
101/010/002  uuud   0.001                                  1.45
100/011/002  uuud   0.006                                  1.45
110/020/001  uddu   0.014                                  1.46
101/010/002  uudd   0.015                                  1.46
100/020/001  uudd   0.018                                  1.46
110/020/001  uudd   0.018                                  1.46
100/011/002  uudd   0.025                                  1.46
100/020/001  uddu   0.032                                  1.46

The order that is called the lowest from here on, polymorph S2
uu in 100/010/001
It lies 0.006 meV a primitive cell above ud in 100/010/001, and is taken because a near-tie goes to the earlier supercell in a fixed list, and to parallel spins.

Heisenberg fit, E = −Σ J s·s′ over pairs of unit spins within 10.31 Å, polymorph S2: 10 orders, rms energy 0.017 meV, rms miss of an order that is left out 0.006 meV
pair   distance (Å)  pairs a cell  J (meV)         error (meV)
Eu–Eu  6.44–6.44     2             0.001           0.001
Eu–Eu  7.43–7.43     4             0.003           0.000
Eu–Eu  8.32–8.33     4             0.000           0.000
Eu–Eu  9.95–9.95     2             not determined

Our DFT code, HSE06, polymorph S2, the lowest order, run in supercell 100/010/001
Crystal: 50 atoms, lattice volume = 661.654 Å³
Magnetization: 12.0000 μB (218.0000 up, 206.0000 down)
Absolute magnetization: 12.2059 μB (∫|ρ↑−ρ↓|, with the PAW one-centre terms)
E sigma→0 (E₀):  -129414.955359 eV

Our DFT code, HSE06, polymorph S2, a rival (ud in 100/010/001), run in supercell 100/010/001
Crystal: 50 atoms, lattice volume = 661.654 Å³
Magnetization: 0.0000 μB (212.0000 up, 212.0000 down)
Absolute magnetization: 12.2040 μB (∫|ρ↑−ρ↓|, with the PAW one-centre terms)
E sigma→0 (E₀):  -129414.955355 eV

That rival above the lowest order, polymorph S2. It is the closest among the orders that fit one supercell with the lowest, kept their moments before the hybrid and differ from it in the fitted pairs' alignments. The hybrid's difference is rounded to a hundredth of a meV
functional  meV a primitive cell
r²SCAN+U    -0.006
HSE06       0.000

No Monte Carlo for polymorph S2, as the fit doesn't determine the couplings: the orders' rms energy is under a tenth of a meV
range of the orders' energies, a spin, over k_B (K): 0.218

The lowest order after its own relaxation in r²SCAN+U+D4, polymorph S2
state         atoms  volume (Å³ an atom)  space group  E (eV)         gap (eV)  moments (μB)
lowest order  50     13.233               C2           -129608.47796  1.441     Eu +5.89,+5.88



Our DFT code, the run with spin–orbit coupling, polymorph S2. Fully relativistic potentials give this energy a zero of its own.
  R²SCAN+U gives a shell that isn't half full too little orbital moment, in an f shell by several times, so its orbital and total
  moments here are unreliable
Magnetization: |M| = 11.9450 μB,  M = (+11.9450, +0.0001, +0.0042) μB
E sigma→0 (E₀):  -129403.563359 eV
--- Hubbard shell moments (per corrected site; Tr N in electrons; μ in μ_B) ---
  shell 0 (Eu): Tr N=6.0791  μ_S=(+5.9314, +0.0001, +0.0012)  μ_L=(-0.3920, -0.0002, -0.0213)  μ=(+5.5394, -0.0001, -0.0200)
  shell 1 (Eu): Tr N=6.0765  μ_S=(+5.9269, +0.0000, +0.0020)  μ_L=(-0.3893, -0.0003, -0.0367)  μ=(+5.5376, -0.0002, -0.0347)

Our DFT code, high-frequency dielectric tensor by linear response in HSE06, polymorph S2, and the hybrid's share of exact exchange
  3.659   -0.000    0.001
 -0.000    3.518    0.000
  0.001    0.000    3.412
3 / trace = 3 / 10.589 = 0.283
Our DFT code warned that the k-mesh looks too coarse for this response.

On the structure relaxed in r2SCAN+EpsX+D4, polymorph S2 (50 atoms, C2, 12.958 Å³ an atom). The gaps are between the points of a coarse k-mesh, and so are upper limits
method and order              E (eV)         gap (eV)  net moment (μB)  moments (μB)
r2SCAN+EpsX+D4, lowest order  -129553.08449  5.472     12.0             Eu +5.89,+5.88
HSE06+D4, lowest order        -129424.28397  3.416     12.0             Eu +5.87,+5.86

The lowest order's own cell after that relaxation, and its moments over 0.3 μB, polymorph S2
a =  -6.3976  -0.0000  -0.0006  (Å; length 6.398)
b =  -3.1988   6.6489  -0.0001  (Å; length 7.378)
c =   0.0347  -0.0004 -15.2310  (Å; length 15.231)
element  fractional position   moment (μB)
Eu       0.6040 0.7910 0.5001  +5.89
Eu       0.0766 0.8459 0.0001  +5.88

Starting structure, polymorph S3, as r²SCAN+rVV10 relaxed it
atoms  volume (Å³ an atom)
25     13.262

Our DFT code, linear response in r²SCAN+U, polymorph S3, in a first state, with U in = Eu 4.0 eV, cell repeated 2×1×1
Crystal: 50 atoms, lattice volume = 663.097 Å³
Eu (atom 21 and its equivalents): n₀ = 6.0591, χ₀ = -0.0475 eV⁻¹, χ = -0.0420 eV⁻¹, U = 2.763 eV

Our DFT code, linear response in r²SCAN+U, polymorph S3, in the lowest state of an earlier search, with U in = Eu 2.76 eV, cell repeated 2×1×1
Crystal: 50 atoms, lattice volume = 663.097 Å³
Eu (atom 21 and its equivalents): n₀ = 6.0844, χ₀ = -0.0740 eV⁻¹, χ = -0.0582 eV⁻¹, U = 3.681 eV

Our DFT code, linear response in r²SCAN+U, polymorph S3, in the lowest state of an earlier search, with U in = Eu 3.68 eV, cell repeated 2×1×1
Crystal: 50 atoms, lattice volume = 663.097 Å³
Eu (atom 21 and its equivalents): n₀ = 6.0649, χ₀ = -0.0530 eV⁻¹, χ = -0.0457 eV⁻¹, U = 3.002 eV

Our DFT code, linear response in r²SCAN+U, polymorph S3, in the lowest state of the search below, with U in = Eu 3.0 eV, cell repeated 2×1×1
Crystal: 50 atoms, lattice volume = 663.097 Å³
Eu (atom 21 and its equivalents): n₀ = 6.0788, χ₀ = -0.0677 eV⁻¹, χ = -0.0547 eV⁻¹, U = 3.509 eV

U by element, polymorph S3. The U used comes from the state before the last search, as the mean over that element's sites, and the last column is how far it moves when recalculated in that search's lowest state
element  U used (eV)  from             change (eV)
Eu       3.0          linear response  0.51

Occupation-matrix control in r²SCAN+U, polymorph S3, Eu with 6 electrons: 11 of 11 starts converged (its two orbital bases give 11 distinct high-spin fillings), and the lowest 10 are listed
start                                              above lowest (eV an ion)  gap (eV)  moments (μB)
↑ x3 y3 z3 y(z2-x2) z(x2-y2) xyz, ↓ none           0.0000                    1.25      Eu +5.89
↑ z3 yz2 z(x2-y2) xyz x(x2-3y2) y(3x2-y2), ↓ none  0.0000                    1.25      Eu +5.89
↑ z3 xz2 yz2 z(x2-y2) xyz y(3x2-y2), ↓ none        0.0000                    1.25      Eu +5.89
↑ x3 z3 x(y2-z2) y(z2-x2) z(x2-y2) xyz, ↓ none     0.0000                    1.25      Eu +5.89
↑ z3 xz2 yz2 z(x2-y2) xyz x(x2-3y2), ↓ none        0.0000                    1.25      Eu +5.89
↑ x3 y3 z3 x(y2-z2) y(z2-x2) z(x2-y2), ↓ none      0.0011                    1.25      Eu +5.89
↑ x3 y3 z3 x(y2-z2) y(z2-x2) xyz, ↓ none           0.0807                    1.10      Eu +5.87
↑ z3 xz2 z(x2-y2) xyz x(x2-3y2) y(3x2-y2), ↓ none  0.1028                    1.07      Eu +5.87
↑ x3 y3 z3 x(y2-z2) z(x2-y2) xyz, ↓ none           0.1029                    1.07      Eu +5.87
↑ x3 y3 x(y2-z2) y(z2-x2) z(x2-y2) xyz, ↓ none     0.1838                    0.96      Eu +5.88

Our DFT code, U-ramping in r²SCAN+U, polymorph S3 (some columns)
ramp step   1: up U = 0.0000 eV  F+E_penalty+E_count = -64802.16948956 eV  (n_scf = 61, accepted)
ramp step   2: up U = 0.2500 eV  F+E_penalty+E_count = -64802.14081113 eV  (n_scf = 18, accepted)
ramp step   3: up U = 0.5000 eV  F+E_penalty+E_count = -64802.11294854 eV  (n_scf = 25, accepted)
ramp step   4: up U = 1.0000 eV  F+E_penalty+E_count = -64802.05966029 eV  (n_scf = 29, accepted)
ramp step   5: up U = 1.5000 eV  F+E_penalty+E_count = -64802.00959725 eV  (n_scf = 31, accepted)
ramp step   6: up U = 2.2500 eV  F+E_penalty+E_count = -64801.94038136 eV  (n_scf = 44, accepted)
ramp step   7: up U = 3.0000 eV  F+E_penalty+E_count = -64801.87776363 eV  (n_scf = 50, accepted)

The routes to the ground state at that U, polymorph S3. Each is named for its start, which the run is free to leave. The fillings tried have the nominal charge's count of electrons, or one within an electron of it. Where none of them beat the state that the search began with, an element's lowest filling is that state's
route                          E (eV)        gap (eV)  moments (μB)
lowest of all                  -64801.87776  1.251     Eu +5.89
each element's lowest filling  -64801.87776  1.25      Eu +5.89
Our code's search              -64801.87774  1.251     Eu +5.89
U-ramping                      -64801.87776  1.251     Eu +5.89

Unlike fillings after relaxation of the cell and atoms in r²SCAN+U+D4, polymorph S3. The spin orders are calculated on filling 2
state      atoms  volume (Å³ an atom)  space group  E (eV)        gap (eV)  moments (μB)
filling 1  25     13.351               P1           -64804.00667  1.277     Eu +5.89
filling 2  25     13.356               P1           -64804.00689  1.279     Eu +5.89

The primitive cell to which the supercells and wavevectors below refer, and its spins, polymorph S3
a =   6.4554  -0.0067  -0.0085  (Å; length 6.455)
b =   3.1026   6.7390  -0.0016  (Å; length 7.419)
c =  -0.0054   0.5444   7.6718  (Å; length 7.691)
element  fractional position   moment (μB)
Eu       0.0152 0.0640 0.1671  +5.89

Collinear spin orders in r²SCAN+U, polymorph S3, with the occupation matrices held (which in tests changed such energies by up to about a third): the lowest 14 of 17, each against parallel spins in its own supercell (rows of the matrix on the primitive cell)
supercell    spins  above parallel (meV a primitive cell)  gap (eV)
101/010/002  ud     -0.003                                 1.30
101/010/003  uud    -0.002                                 1.29
100/010/003  uud    -0.000                                 1.30
100/010/002  ud     0.001                                  1.29
120/030/001  uud    0.001                                  1.30
100/030/001  uud    0.001                                  1.30
110/020/001  ud     0.001                                  1.30
102/010/003  uud    0.001                                  1.29
100/020/001  ud     0.002                                  1.30
110/030/001  uud    0.003                                  1.29
300/010/001  uud    0.004                                  1.30
101/011/003  uud    0.005                                  1.29
100/011/003  uud    0.005                                  1.29
200/010/001  ud     0.008                                  1.30

The order that is called the lowest from here on, polymorph S3
uu in 100/010/002
It lies 0.003 meV a primitive cell above ud in 101/010/002, and is taken because a near-tie goes to the earlier supercell in a fixed list, and to parallel spins.

Heisenberg fit, E = −Σ J s·s′ over pairs of unit spins within 10.33 Å, polymorph S3: 17 orders, rms energy 0.007 meV, rms miss of an order that is left out 0.006 meV
pair   distance (Å)  pairs a cell  J (meV)         error (meV)
Eu–Eu  6.46–6.46     1             0.001           0.001
Eu–Eu  7.42–7.42     1             0.002           0.001
Eu–Eu  7.53–7.53     1             0.000           0.001
Eu–Eu  7.69–7.69     1             not determined
Eu–Eu  10.03–10.03   1             not determined
Eu–Eu  10.05–10.05   1             not determined

Our DFT code, HSE06, polymorph S3, the lowest order, run in supercell 100/010/002
Crystal: 50 atoms, lattice volume = 667.796 Å³
Magnetization: 12.0000 μB (218.0000 up, 206.0000 down)
Absolute magnetization: 12.2122 μB (∫|ρ↑−ρ↓|, with the PAW one-centre terms)
E sigma→0 (E₀):  -129414.626545 eV

Our DFT code, HSE06, polymorph S3, a rival (ud in 100/010/002), run in supercell 100/010/002
Crystal: 50 atoms, lattice volume = 667.796 Å³
Magnetization: 0.0000 μB (212.0000 up, 212.0000 down)
Absolute magnetization: 12.2100 μB (∫|ρ↑−ρ↓|, with the PAW one-centre terms)
E sigma→0 (E₀):  -129414.626543 eV

That rival above the lowest order, polymorph S3. It is the closest among the orders that fit one supercell with the lowest, kept their moments before the hybrid and differ from it in the fitted pairs' alignments. The hybrid's difference is rounded to a hundredth of a meV
functional  meV a primitive cell
r²SCAN+U    0.001
HSE06       0.000
other orders that lie below that rival in r²SCAN+U and weren't run in HSE06: 3, the nearest within 0.000 meV of the lowest

No Monte Carlo for polymorph S3, as the fit doesn't determine the couplings: the orders' rms energy is under a tenth of a meV
range of the orders' energies, a spin, over k_B (K): 0.218

The lowest order after its own relaxation in r²SCAN+U+D4, polymorph S3. A supercell has its own k-mesh, so this energy doesn't compare with the primitive cell's
state         atoms  volume (Å³ an atom)  space group  E (eV)         gap (eV)  moments (μB)
lowest order  50     13.356               P1           -129608.01377  1.279     Eu +5.89,+5.89



Our DFT code, the run with spin–orbit coupling, polymorph S3. Fully relativistic potentials give this energy a zero of its own.
  R²SCAN+U gives a shell that isn't half full too little orbital moment, in an f shell by several times, so its orbital and total
  moments here are unreliable
Magnetization: |M| = 11.9453 μB,  M = (+11.9453, -0.0014, +0.0002) μB
E sigma→0 (E₀):  -129403.131451 eV
--- Hubbard shell moments (per corrected site; Tr N in electrons; μ in μ_B) ---
  shell 0 (Eu): Tr N=6.0754  μ_S=(+5.9313, -0.0006, +0.0001)  μ_L=(-0.3916, +0.0120, +0.0008)  μ=(+5.5397, +0.0114, +0.0009)
  shell 1 (Eu): Tr N=6.0754  μ_S=(+5.9313, -0.0006, +0.0001)  μ_L=(-0.3916, +0.0120, +0.0008)  μ=(+5.5397, +0.0114, +0.0009)

Our DFT code, high-frequency dielectric tensor by linear response in HSE06, polymorph S3, and the hybrid's share of exact exchange
  3.621    0.022    0.052
  0.022    3.521   -0.119
  0.052   -0.119    3.383
3 / trace = 3 / 10.525 = 0.285
Our DFT code warned that the k-mesh looks too coarse for this response.

On the structure relaxed in r2SCAN+EpsX+D4, polymorph S3 (50 atoms, P1, 13.086 Å³ an atom). The gaps are between the points of a coarse k-mesh, and so are upper limits
method and order              E (eV)         gap (eV)  net moment (μB)  moments (μB)
r2SCAN+EpsX+D4, lowest order  -129552.21028  5.297     12.0             Eu +5.88,+5.88
HSE06+D4, lowest order        -129423.85808  3.219     12.0             Eu +5.86,+5.86

The lowest order's own cell after that relaxation, and its moments over 0.3 μB, polymorph S3
a =   6.4113  -0.0043  -0.0064  (Å; length 6.411)
b =   3.0838   6.6880  -0.0019  (Å; length 7.365)
c =  -0.0056   1.0775  15.2544  (Å; length 15.292)
element  fractional position   moment (μB)
Eu       0.0188 0.0628 0.0836  +5.88
Eu       0.0188 0.0628 0.5836  +5.88
